# A search for the easiest sulfiding for F1-1: AlCrGaAgBr8O

Its self-consistent runs, the preliminary ones and those for corrections included. Energies and band edges depend on the cutoff and k-points, and different programs and functionals share no zero
| Program | Functional | Cutoff (eV) | Cell | Å³/atom | k-points | Energy (eV) | Pressure (GPa) | Largest force (eV/Å) |
| --- | --- | --- | --- | --- | --- | --- | --- | --- |
| VASP | r2scan+rvv10 (spin) | 500 | Al2Br6 | 28.460 | 10 | −101.70177 |  | 0.0433 |
| VASP | r2scan+rvv10 | 600 | Al2Br6 | 26.944 | 7 | −101.73501 | −0.002 | 0.0038 |
| VASP | r2scan+rvv10 | 600 | Al2Br6 | 26.944 | 33 | −101.73824 | 0.012 | 0.0031 |
| VASP | r2scan+rvv10 (spin) | 500 | Al4O6 | 8.514 | 13 | −95.09788 |  | 0.0294 |
| VASP | r2scan+rvv10 | 600 | Al4O6 | 8.441 | 10 | −95.10422 | 0.030 | 0.0027 |
| VASP | r2scan+rvv10 | 600 | Al4O6 | 8.441 | 32 | −95.10554 | 0.064 | 0.0028 |
| VASP | r2scan+rvv10 (spin) | 500 | Cr2Br6 | 28.369 | 5 | −119.93638 |  | 0.0331 |
| VASP | r2scan+rvv10 (spin) | 600 | Cr2Br6 | 26.500 | 4 | −120.01671 | −0.007 | 0.0011 |
| VASP | r2scan+rvv10 | 500 | Cr2Br6 | 26.500 | 5 | −114.64652 |  | 0.4905 |
| VASP | r2scan+rvv10 (spin) | 500 | Cr2Br6 | 26.500 | 5 | −119.98254 |  | 0.0041 |
| VASP | r2scan+rvv10 (spin) | 500 | Cr2Br6 | 26.500 | 5 | −119.95065 |  | 0.0166 |
| VASP | r2scan+rvv10 (spin) | 500 | Cr4Br12 | 26.500 | 4 | −239.95921 |  | 0.0073 |
| VASP | r2scan+rvv10 (spin) | 500 | Cr2Br6 | 26.500 | 8 | −119.98251 |  | 0.0044 |
| VASP | r2scan+rvv10 (spin) | 500 | Cr4Br12 | 26.500 | 4 | −239.89876 |  | 0.0161 |
| VASP | r2scan+rvv10 (spin) | 600 | Cr2Br6 | 26.500 | 19 | −120.01570 | 0.071 | 0.0031 |
| VASP | r2scan+rvv10 (spin) | 500 | Ga2Ag2Br8 | 34.100 | 6 | −173.09906 |  | 0.0090 |
| VASP | r2scan+rvv10 | 600 | Ga2Ag2Br8 | 32.304 | 4 | −173.15267 | −0.009 | 0.0014 |
| VASP | r2scan+rvv10 | 600 | Ga2Ag2Br8 | 32.304 | 12 | −173.19628 | −0.064 | 0.0127 |
| VASP | r2scan+rvv10 (spin) | 500 | Al4Br12 | 35.867 | 6 | −202.96089 |  | 0.0739 |
| VASP | r2scan+rvv10 | 600 | Al4Br12 | 32.164 | 5 | −203.10776 | 0.010 | 0.0068 |
| VASP | r2scan+rvv10 | 600 | Al4Br12 | 32.164 | 18 | −203.11099 | 0.019 | 0.0074 |
| VASP | r2scan+rvv10 | 600 | S1H2 | 650.000 | 1 | −14.82476 | −0.001 | 0.0001 |
| VASP | r2scan+rvv10 | 600 | O1H2 | 650.000 | 1 | −15.06425 | −0.002 | 0.0013 |
| VASP | r2scan+rvv10 | 600 | O1H2 | 650.000 | 1 | −15.06426 | −0.002 | 0.0012 |
| VASP | r2scan+rvv10 (spin) | 500 | Cr4Ga1Ag1S8 | 18.506 | 4 | −171.70271 |  | 0.0566 |
| VASP | r2scan+rvv10 (spin) | 600 | Cr4Ga1Ag1S8 | 18.236 | 4 | −171.81391 | 0.110 | 0.0233 |
| VASP | r2scan+rvv10 (spin) | 600 | Cr4Ga1Ag1S8 | 18.236 | 11 | −171.83190 | 0.080 | 0.0174 |
| VASP | r2scan+rvv10 | 500 | Cr4Ga1Ag1S8 | 18.236 | 8 | −163.31482 |  | 1.1784 |
| VASP | r2scan+rvv10 (spin) | 500 | Cr4Ga1Ag1S8 | 18.236 | 8 | −171.73292 |  | 0.0229 |
| VASP | r2scan+rvv10 (spin) | 500 | Cr4Ga1Ag1S8 | 18.236 | 13 | −171.56613 |  | 0.1647 |
| VASP | r2scan+rvv10 (spin) | 500 | Cr8Ga2Ag2S16 | 18.236 | 10 | −343.50320 |  | 0.1248 |
| VASP | r2scan+rvv10 (spin) | 600 | Cr8Ga2Ag2S16 | 18.236 | 9 | −343.70108 | −0.100 | 0.1265 |
| VASP | r2scan+rvv10 (spin) | 500 | Cr2Br6 | 31.342 | 5 | −119.78610 |  | 0.0491 |
| VASP | r2scan+rvv10 (spin) | 600 | Cr2Br6 | 26.516 | 4 | −120.01693 | −0.064 | 0.0119 |
| VASP | r2scan+rvv10 (spin) | 600 | Cr2Br6 | 26.514 | 4 | −120.01679 | 0.004 | 0.0026 |
| VASP | r2scan+rvv10 | 500 | Cr2Br6 | 26.514 | 5 | −114.64656 |  | 0.4921 |
| VASP | r2scan+rvv10 (spin) | 500 | Cr2Br6 | 26.514 | 5 | −119.98250 |  | 0.0037 |
| VASP | r2scan+rvv10 (spin) | 500 | Cr2Br6 | 26.514 | 5 | −119.95059 |  | 0.0203 |
| VASP | r2scan+rvv10 (spin) | 500 | Cr4Br12 | 26.514 | 4 | −239.95922 |  | 0.0054 |
| VASP | r2scan+rvv10 (spin) | 500 | Cr2Br6 | 26.514 | 8 | −119.98243 |  | 0.0060 |
| VASP | r2scan+rvv10 (spin) | 500 | Cr4Br12 | 26.514 | 4 | −239.89871 |  | 0.0188 |
| VASP | r2scan+rvv10 (spin) | 600 | Cr2Br6 | 26.514 | 19 | −120.01572 | 0.070 | 0.0009 |
| VASP | r2scan+rvv10 (spin) | 500 | Cr2Br6 | 31.342 | 14 | −119.78608 |  | 0.0490 |
| VASP | r2scan+rvv10 (spin) | 500 | Cr2Br6 | 31.342 | 14 | −119.75584 |  | 0.0468 |
| VASP | r2scan+rvv10 (spin) | 500 | Cr4Br12 | 31.342 | 8 | −239.57105 |  | 0.0500 |
| VASP | r2scan+rvv10 (spin) | 500 | Ga4Br12 | 35.573 | 6 | −215.09193 |  | 0.2479 |
| VASP | r2scan+rvv10 | 600 | Ga4Br12 | 31.828 | 4 | −215.28682 | −0.036 | 0.0111 |
| VASP | r2scan+rvv10 | 600 | Ga4Br12 | 31.828 | 18 | −215.28801 | −0.027 | 0.0148 |
| VASP | r2scan+rvv10 (spin) | 500 | Al2Ag2Br8 | 34.029 | 6 | −167.14679 |  | 0.0267 |
| VASP | r2scan+rvv10 | 600 | Al2Ag2Br8 | 32.136 | 4 | −167.20376 | −0.014 | 0.0099 |
| VASP | r2scan+rvv10 | 600 | Al2Ag2Br8 | 32.136 | 12 | −167.23980 | −0.055 | 0.0189 |
| VASP | r2scan+rvv10 (spin) | 500 | Br4Ga4S4 | 28.867 | 8 | −137.80996 |  | 0.0651 |
| VASP | r2scan+rvv10 | 600 | Br4Ga4S4 | 25.975 | 6 | −137.92212 | 0.072 | 0.0098 |
| VASP | r2scan+rvv10 | 600 | Br4Ga4S4 | 25.844 | 8 | −137.97695 | −0.010 | 0.0090 |
| VASP | r2scan+rvv10 | 600 | Br4Ga4S4 | 25.844 | 26 | −137.99954 | −0.011 | 0.0131 |
| VASP | r2scan+rvv10 (spin) | 500 | Cr6Br18 | 28.510 | 3 | −359.78870 |  | 0.0542 |
| VASP | r2scan+rvv10 (spin) | 600 | Cr6Br18 | 26.719 | 3 | −360.03163 | −0.062 | 0.0144 |
| VASP | r2scan+rvv10 | 500 | Cr6Br18 | 26.719 | 3 | −343.94916 |  | 0.4731 |
| VASP | r2scan+rvv10 (spin) | 500 | Cr6Br18 | 26.719 | 3 | −359.93232 |  | 0.0174 |
| VASP | r2scan+rvv10 (spin) | 500 | Cr6Br18 | 26.719 | 3 | −359.84215 |  | 0.0112 |
| VASP | r2scan+rvv10 (spin) | 500 | Cr6Br18 | 26.719 | 4 | −359.93177 |  | 0.0169 |
| VASP | r2scan+rvv10 (spin) | 600 | Cr6Br18 | 26.719 | 9 | −360.03388 | −0.032 | 0.0150 |
| VASP | r2scan+rvv10 (spin) | 500 | Al1Cr4Ag1S8 | 18.321 | 4 | −168.43724 |  | 0.0503 |
| VASP | r2scan+rvv10 (spin) | 600 | Al1Cr4Ag1S8 | 18.194 | 3 | −168.53844 | 0.042 | 0.0129 |
| VASP | r2scan+rvv10 | 500 | Al1Cr4Ag1S8 | 18.194 | 3 | −159.84245 |  | 1.0156 |
| VASP | r2scan+rvv10 (spin) | 500 | Al1Cr4Ag1S8 | 18.194 | 3 | −168.44574 |  | 0.0163 |
| VASP | r2scan+rvv10 (spin) | 500 | Al1Cr4Ag1S8 | 18.194 | 5 | −168.28156 |  | 0.1517 |
| VASP | r2scan+rvv10 (spin) | 500 | Al2Cr8Ag2S16 | 18.194 | 4 | −336.93200 |  | 0.1309 |
| VASP | r2scan+rvv10 (spin) | 600 | Al2Cr8Ag2S16 | 18.194 | 9 | −337.13723 | −0.148 | 0.1321 |
